# Phonons of Ag2SnCl6 in DFT: K2Tl2Ag2Sn9Au3Cl27

Calculated with VASP (r²SCAN+rVV10) and phonopy.

## The displacements

| Run | Atom | Displacement (Å) | Energy above the undisplaced cell (meV) | Restoring force over displacement (eV/Å²) | Electronic steps |
| --- | --- | --- | --- | --- | --- |
| 1 | Ag 1 | 0.0000 −0.0103 0.0172 | 0.59 | 2.372 | 11 |
| 2 | Ag 1 | 0.0175 0.0097 0.0000 | 0.55 | 2.526 | 15 |
| 3 | Cl 17 | 0.0000 −0.0103 0.0172 | 0.59 | 3.329 | 13 |
| 4 | Cl 17 | 0.0175 0.0097 0.0000 | 1.98 | 7.796 | 13 |
| 5 | Cl 21 | 0.0000 −0.0103 0.0172 | 1.41 | 5.987 | 12 |
| 6 | Cl 21 | 0.0000 −0.0103 −0.0172 | 0.48 | 3.469 | 11 |
| 7 | Cl 21 | 0.0175 0.0097 0.0000 | 1.10 | 4.244 | 11 |
| 8 | Sn 65 | 0.0000 −0.0103 0.0172 | 2.82 | 13.936 | 12 |
| 9 | Sn 65 | 0.0175 0.0097 0.0000 | 2.85 | 14.076 | 15 |
| 10 | Ag 1 | 0.0000 0.0103 −0.0172 | 0.36 | 2.289 | 11 |
| 11 | Cl 17 | 0.0000 0.0103 −0.0172 | 0.80 | 3.419 | 14 |
| 12 | Cl 17 | −0.0175 −0.0097 0.0000 | 1.21 | 8.066 | 12 |
| 13 | Cl 21 | 0.0000 0.0103 −0.0172 | 1.08 | 6.314 | 12 |
| 14 | Cl 21 | 0.0000 0.0103 0.0172 | 0.93 | 3.452 | 12 |
| 15 | Cl 21 | −0.0175 −0.0097 0.0000 | 0.64 | 4.247 | 14 |
| 16 | Ag 1 | −0.0175 −0.0097 0.0000 | 0.55 | 2.594 | 14 |
| 17 | Sn 65 | 0.0000 0.0103 −0.0172 | 2.81 | 13.991 | 10 |
| 18 | Sn 65 | −0.0175 −0.0097 0.0000 | 2.85 | 14.117 | 14 |

## The run that the report quotes

```
DAV:   8    -0.839767468208E+03    0.25037E-03   -0.28028E-04  1640   0.113E-01    0.883E-02
DAV:   9    -0.839767280612E+03    0.18760E-03   -0.13670E-04  1600   0.363E-02    0.315E-02
DAV:  10    -0.839767268369E+03    0.12243E-04   -0.15808E-05  1000   0.319E-02    0.162E-02
DAV:  11    -0.839767246640E+03    0.21729E-04   -0.16559E-05   960   0.211E-02    0.623E-03
DAV:  12    -0.839767249380E+03   -0.27403E-05   -0.36209E-06   648   0.189E-02    0.423E-03
DAV:  13    -0.839767243346E+03    0.60343E-05   -0.23286E-06   624   0.144E-02    0.123E-03
DAV:  14    -0.839767242374E+03    0.97202E-06   -0.19503E-06   600   0.155E-02
   1 F= -.83976724E+03 E0= -.83976724E+03  d E =-.207974E-18
```

```
  FREE ENERGIE OF THE ION-ELECTRON SYSTEM (eV)
  ---------------------------------------------------
  free  energy   TOTEN  =      -839.76724237 eV

  energy  without entropy=     -839.76724237  energy(sigma->0) =     -839.76724237
 POSITION                                       TOTAL-FORCE (eV/Angst)
 -----------------------------------------------------------------------------------
      1.47267     -8.03615      5.57082        -0.096295     -0.080632      0.000000
      7.51452     -1.37097     -5.57082        -0.015747     -0.006081      0.000000
      1.47267     -8.03615     -5.57082        -0.019478     -0.005654      0.000000
      7.51452     -1.37097      5.57082        -0.015787     -0.009512      0.000000
      1.38702     -4.40592     -3.83655        -0.040109      0.000138     -0.031349
      7.42887     -4.40592     -3.83655        -0.010587     -0.002981     -0.010064
      1.38702     -4.40592      7.30510        -0.011441      0.001285     -0.010828
      7.42887     -4.40592      7.30510        -0.008763     -0.002701     -0.010379
      4.65483     -2.25926     -3.83655         0.013672      0.002419     -0.011604
     10.69667     -2.25926     -3.83655         0.011036      0.007251     -0.009917
      4.65483     -2.25926      7.30510         0.012726      0.002336     -0.010986
     10.69667     -2.25926      7.30510        -0.017094      0.005145      0.010016
      1.63390     -1.07333     -1.73427         0.013105     -0.001715      0.013323
      7.67575     -1.07333     -1.73427         0.011975     -0.001586      0.011430
      1.63390     -7.73851     -1.73427         0.012149     -0.003578      0.011607
      7.67575     -7.73851     -1.73427         0.011498     -0.002764      0.010643
      4.40794     -5.59185     -1.73427        -0.011747      0.002062      0.011228
     10.44979     -5.59185     -1.73427        -0.010850      0.000699      0.010948
      4.40794      1.07333     -1.73427        -0.010951      0.002735      0.010485
     10.44979      1.07333     -1.73427        -0.009801      0.003642      0.008652
      4.49359     -8.62680      0.00000        -0.017564      0.008257     -0.000413
     10.53544      4.70356      0.00000        -0.016976      0.008179     -0.000778
      4.49359     -1.96162      0.00000        -0.017564      0.008257      0.000413
     10.53544     -1.96162      0.00000        -0.016976      0.008179      0.000778
      1.54825    -11.36874      0.00000         0.017937     -0.008343     -0.000103
      7.59010      1.96162     -0.00000         0.018002     -0.008582     -0.000704
      1.54825     -4.70356     -0.00000         0.017937     -0.008343      0.000103
      7.59010     -4.70356      0.00000         0.018002     -0.008582      0.000704
      1.63390     -7.73851      1.73427         0.013105     -0.001715     -0.013323
      7.67575     -7.73851      1.73427         0.011975     -0.001586     -0.011430
      1.63390     -1.07333      1.73427         0.012149     -0.003578     -0.011607
      7.67575     -1.07333      1.73427         0.011498     -0.002764     -0.010643
      4.40794      1.07333      1.73427        -0.011747      0.002062     -0.011228
     10.44979      1.07333      1.73427        -0.010850      0.000699     -0.010948
      4.40794     -5.59185      1.73427        -0.010951      0.002735     -0.010485
     10.44979     -5.59185      1.73427        -0.009801      0.003642     -0.008652
      1.38702     -4.40592     -7.30510        -0.040109      0.000138      0.031349
      7.42887     -4.40592     -7.30510        -0.010587     -0.002981      0.010064
      1.38702     -4.40592      3.83655        -0.011441      0.001285      0.010828
      7.42887     -4.40592      3.83655        -0.008763     -0.002701      0.010379
      4.65483     -2.25926     -7.30510         0.013672      0.002419      0.011604
     10.69667     -2.25926     -7.30510         0.011036      0.007251      0.009917
      4.65483     -2.25926      3.83655         0.012726      0.002336      0.010986
     10.69667     -2.25926      3.83655        -0.017094      0.005145     -0.010016
      4.56918     -5.29421     -5.57082         0.018504      0.007997      0.000000
     10.61102      1.37097      5.57082         0.015852      0.010157      0.000000
      4.56918     -5.29421      5.57082         0.020124      0.010248      0.000000
     10.61102      1.37097     -5.57082        -0.067828     -0.072481      0.000000
      0.00000     -6.66518     -3.61717         0.011939     -0.002697      0.002989
      6.04185     -6.66518     -3.61717        -0.001804      0.000301     -0.007104
      0.00000     -6.66518      7.52447         0.011816     -0.005060     -0.016187
      6.04185      0.00000     -3.61717        -0.002973     -0.001129     -0.006596
      3.02092     -3.33259     -1.95365        -0.002522     -0.000302      0.004374
      9.06277     -3.33259     -1.95365        -0.000759     -0.000322      0.007742
      3.02092     -9.99777     -1.95365        -0.000070     -0.000540      0.008033
      9.06277      3.33259     -1.95365        -0.001715     -0.000089      0.009957
      3.02092     -9.99777      1.95365        -0.002522     -0.000302     -0.004374
      9.06277      3.33259      1.95365        -0.000759     -0.000322     -0.007742
      3.02092     -3.33259      1.95365        -0.000070     -0.000540     -0.008033
      9.06277     -3.33259      1.95365        -0.001715     -0.000089     -0.009957
      0.00000     -6.66518     -7.52447         0.011939     -0.002697     -0.002989
      6.04185      0.00000      3.61717        -0.001804      0.000301      0.007104
      0.00000     -6.66518      3.61717         0.011816     -0.005060      0.016187
      6.04185     -6.66518      3.61717        -0.002973     -0.001129      0.006596
     12.06618      3.32293     -5.57082         0.238851      0.151550     -0.000000
      6.04185     -3.33259     -5.57082        -0.009169      0.000710      0.000000
      0.00000     -3.33259      5.57082         0.006956     -0.007983      0.000000
      6.04185     -3.33259      5.57082        -0.008047     -0.000160      0.000000
      3.02092      0.00000      0.00000        -0.001907     -0.000731     -0.001632
      9.06277     -0.00000     -0.00000        -0.002187     -0.000410      0.001107
      3.02092     -6.66518      0.00000        -0.001907     -0.000731      0.001632
      9.06277     -6.66518      0.00000        -0.002187     -0.000410     -0.001107
 -----------------------------------------------------------------------------------
    total drift:                                0.001528      0.000320      0.000000
```

## Frequencies at the wave vectors that the supercell holds, in THz

(0.500, 0.000, 0.000): 0.64 0.64 0.68 0.68 1.24 1.24 1.39 1.39 1.48 1.48 1.62 1.62 2.01 2.01 2.10 2.10 2.54 2.54 2.77 2.77 3.12 3.12 3.24 3.24 3.57 3.57 3.71 3.71 4.26 4.26 4.53 4.53 4.97 4.97 5.22 5.22 5.92 5.92 5.97 5.97 6.25 6.25 7.15 7.15 7.40 7.40 8.57 8.57 8.61 8.61 8.85 8.85 9.06 9.06

(0.250, 0.500, 0.500): 0.68 0.68 0.93 0.93 1.19 1.19 1.30 1.30 1.32 1.32 1.61 1.61 1.87 1.87 2.45 2.45 2.53 2.53 2.76 2.76 2.99 2.99 3.15 3.15 3.48 3.48 3.83 3.83 4.25 4.25 4.75 4.75 5.01 5.01 5.50 5.50 5.78 5.78 5.84 5.84 6.12 6.12 7.24 7.24 7.30 7.30 8.55 8.55 8.62 8.62 8.68 8.68 9.16 9.16

Further known sources of error: the electrons' incomplete convergence; the phonons' missing dipole–dipole term.
